# A search for hops corrected by DFT for F2-1: Mg3Ga2B4O12

Its self-consistent runs. VASP's pressures are less well converged than its energies
| Program | Functional | Cutoff (eV) | Cell | Å³/atom | k-points | Energy (eV) | Pressure (GPa) | Largest force (eV/Å) |
| --- | --- | --- | --- | --- | --- | --- | --- | --- |
| VASP | r2scan+rvv10 (charge -2) | 600 | Mg8Ga6B12O36 | 8.918 | 1 | −545.13405 | 4.955 | 1.0828 |
| VASP | r2scan+rvv10 (charge -2) | 600 | Mg8Ga6B12O36 | 8.918 | 1 | −545.13835 | 5.643 | 0.7202 |
| VASP | r2scan+rvv10 (charge -2) | 600 | Mg8Ga6B12O36 | 8.918 | 1 | −545.18454 | 5.195 | 0.1155 |
| VASP | r2scan+rvv10 (charge -2) | 600 | Mg8Ga6B12O36 | 8.918 | 1 | −544.76986 | 4.352 | 1.4536 |
| VASP | r2scan+rvv10 (charge -2) | 600 | Mg8Ga6B12O36 | 8.918 | 1 | −544.67657 | 4.912 | 1.7197 |
| VASP | r2scan+rvv10 (charge -2) | 600 | Mg8Ga6B12O36 | 8.918 | 1 | −544.98127 | 6.286 | 0.1026 |
| VASP | r2scan+rvv10 (charge -2) | 600 | Mg8Ga6B12O36 | 8.918 | 1 | −544.79124 | 5.057 | 1.4889 |
| VASP | r2scan+rvv10 (charge -2) | 600 | Mg8Ga6B12O36 | 8.918 | 1 | −544.72378 | 5.100 | 1.4402 |
| VASP | r2scan+rvv10 (charge -2) | 600 | Mg8Ga6B12O36 | 8.918 | 1 | −544.99182 | 5.086 | 0.0898 |
| VASP | r2scan+rvv10 (charge -2) | 600 | Mg8Ga6B12O36 | 8.918 | 1 | −544.88958 | 5.220 | 0.9422 |
| VASP | r2scan+rvv10 (charge -2) | 600 | Mg8Ga6B12O36 | 8.918 | 1 | −544.92971 | 5.192 | 0.4740 |
| VASP | r2scan+rvv10 (charge -2) | 600 | Mg8Ga6B12O36 | 8.918 | 1 | −544.95343 | 5.186 | 0.0970 |
| VASP | r2scan+rvv10 (charge -2) | 600 | Mg8Ga6B12O36 | 8.918 | 1 | −544.44714 | 5.543 | 0.6743 |
| VASP | r2scan+rvv10 (charge -2) | 600 | Mg8Ga6B12O36 | 8.918 | 1 | −544.48053 | 5.594 | 0.6956 |
| VASP | r2scan+rvv10 (charge -2) | 600 | Mg8Ga6B12O36 | 8.918 | 1 | −544.53342 | 4.954 | 0.0681 |
| VASP | r2scan+rvv10 (charge -2) | 600 | Mg8Ga6B12O36 | 8.918 | 1 | −544.55474 | 5.030 | 0.1987 |
| VASP | r2scan+rvv10 (charge -2) | 600 | Mg8Ga6B12O36 | 8.918 | 1 | −544.45448 | 5.316 | 0.8505 |
| VASP | r2scan+rvv10 (charge -2) | 600 | Mg8Ga6B12O36 | 8.918 | 1 | −544.49992 | 5.457 | 0.7221 |
| VASP | r2scan+rvv10 (charge -2) | 600 | Mg8Ga6B12O36 | 8.918 | 1 | −544.54357 | 5.486 | 0.1069 |
| VASP | r2scan+rvv10 (charge -2) | 600 | Mg8Ga6B12O36 | 8.918 | 1 | −544.54832 | 5.487 | 0.2302 |
| VASP | r2scan+rvv10 (charge -2) | 600 | Mg8Ga6B12O36 | 8.918 | 1 | −544.57199 | 5.522 | 0.8025 |
| VASP | r2scan+rvv10 (charge -2) | 600 | Mg8Ga6B12O36 | 8.918 | 1 | −544.59024 | 5.612 | 0.6294 |
| VASP | r2scan+rvv10 (charge -2) | 600 | Mg8Ga6B12O36 | 8.918 | 1 | −544.66592 | 5.603 | 0.0447 |
| VASP | r2scan+rvv10 (charge -2) | 600 | Mg8Ga6B12O36 | 8.918 | 1 | −544.67529 | 5.617 | 0.1448 |
| VASP | r2scan+rvv10 (charge -2) | 600 | Mg8Ga6B12O36 | 8.918 | 1 | −544.60880 | 5.338 | 0.8535 |
| VASP | r2scan+rvv10 (charge -2) | 600 | Mg8Ga6B12O36 | 8.918 | 1 | −544.63663 | 5.491 | 0.6795 |
| VASP | r2scan+rvv10 (charge -2) | 600 | Mg8Ga6B12O36 | 8.918 | 1 | −544.68622 | 5.480 | 0.0423 |
| VASP | r2scan+rvv10 (charge -2) | 600 | Mg8Ga6B12O36 | 8.918 | 1 | −544.69288 | 5.502 | 0.1889 |
| VASP | r2scan+rvv10 (charge -2) | 600 | Mg8Ga6B12O36 | 8.918 | 1 | −544.31156 | 5.779 | 1.2327 |
| VASP | r2scan+rvv10 (charge -2) | 600 | Mg8Ga6B12O36 | 8.918 | 1 | −544.30736 | 5.898 | 1.2322 |
| VASP | r2scan+rvv10 (charge -2) | 600 | Mg8Ga6B12O36 | 8.918 | 1 | −544.43798 | 5.862 | 0.0787 |
| VASP | r2scan+rvv10 (charge -2) | 600 | Mg8Ga6B12O36 | 8.918 | 1 | −544.45534 | 5.848 | 0.1806 |
